# More states and competing phases in DFT: K12Mg4Zn3Sn5F36

DFT here is VASP in r²SCAN+rVV10.

K5MgZn2Sn2F15, as DFT relaxed it:
Cm; a 31.375, b 4.154, c 11.391, α 90.0, β 105.7, γ 90.0
K 2a 0.407 0.500 0.179
K 2a 0.316 0.500 0.837
K 2a 0.224 0.500 0.019
K 2a 0.132 0.500 0.700
K 2a 0.044 0.500 0.903
K 2a 0.407 0.500 0.680
K 2a 0.315 0.500 0.336
K 2a 0.224 0.500 0.518
K 2a 0.133 0.500 0.200
K 2a 0.043 0.500 0.403
Mg 2a 0.225 0.000 0.767
Mg 2a 0.317 0.000 0.589
Zn 2a 0.317 0.000 0.086
Zn 2a 0.132 0.000 0.948
Zn 2a 0.225 0.000 0.270
Zn 2a 0.131 0.000 0.451
Sn 2a 0.425 0.000 0.933
Sn 2a 0.022 0.000 0.637
Sn 2a 0.423 0.000 0.435
Sn 2a 0.022 0.000 0.137
F 2a 0.498 0.500 0.290
F 2a 0.179 0.000 0.108
F 2a 0.083 0.000 0.786
F 2a 0.363 0.000 0.248
F 2a 0.271 0.000 0.925
F 2a 0.087 0.000 0.041
F 2a 0.271 0.000 0.177
F 2a 0.178 0.000 0.855
F 2a 0.448 0.000 0.122
F 2a 0.364 0.000 0.992
F 2a 0.046 0.500 0.669
F 2a 0.225 0.500 0.768
F 2a 0.133 0.500 0.947
F 2a 0.403 0.500 0.937
F 2a 0.317 0.500 0.085
F 2a 0.498 0.500 0.792
F 2a 0.180 0.000 0.611
F 2a 0.083 0.000 0.287
F 2a 0.362 0.000 0.746
F 2a 0.271 0.000 0.431
F 2a 0.086 0.000 0.542
F 2a 0.271 0.000 0.677
F 2a 0.177 0.000 0.358
F 2a 0.448 0.000 0.625
F 2a 0.363 0.000 0.496
F 2a 0.046 0.500 0.170
F 2a 0.225 0.500 0.271
F 2a 0.132 0.500 0.449
F 2a 0.402 0.500 0.439
F 2a 0.317 0.500 0.588
K has 9 to 12 F at 2.60–3.02 Å; Mg has 6 F at 1.96–2.08 Å; Zn has 6 F at 1.98–2.08 Å; Sn has 4 or 5 F at 2.08–2.47 Å.

The relaxation of K5MgZn2Sn2F15 on the coarser k-mesh, printed by the script:
step   energy/eV  volume/Å³  force/(eV/Å)  pressure/GPa  cycles
   1  -452.30587    718.072        0.4289         0.323      11
   2  -452.29413    703.804        0.4412         1.163      15
   3  -452.34439    713.391         0.066         0.021      15
   4  -452.34594    713.181        0.0215         0.365      23
   5  -452.34085    716.535         0.082        -0.246      19
   6  -452.34538    714.656        0.0067         -0.07      14

VASP's OSZICAR for K5MgZn2Sn2F15, on the final 6×2×2 k-mesh:
       N       E                     dE             d eps       ncg     rms          rms(c)
DAV:   1    -0.452420013600E+03   -0.45242E+03   -0.82877E+00 13815   0.224E+01    0.264E+00
DAV:   2    -0.452372191245E+03    0.47822E-01   -0.10218E+00 13620   0.130E+01    0.163E+00
DAV:   3    -0.452389331548E+03   -0.17140E-01   -0.25978E-01 15120   0.373E+00    0.119E+00
DAV:   4    -0.452392257819E+03   -0.29263E-02   -0.27421E-02 15120   0.146E+00    0.479E-01
DAV:   5    -0.452390768980E+03    0.14888E-02   -0.94820E-03 15120   0.110E+00    0.161E-01
DAV:   6    -0.452391036068E+03   -0.26709E-03   -0.42360E-03 15030   0.461E-01    0.101E-01
DAV:   7    -0.452390650812E+03    0.38526E-03   -0.57211E-04 12600   0.255E-01    0.439E-02
DAV:   8    -0.452390357871E+03    0.29294E-03   -0.11976E-04  9765   0.151E-01    0.183E-02
DAV:   9    -0.452390258238E+03    0.99633E-04   -0.22959E-04 10395   0.135E-01    0.148E-02
DAV:  10    -0.452390235435E+03    0.22803E-04   -0.10595E-04 10590   0.863E-02    0.116E-02
DAV:  11    -0.452390238542E+03   -0.31069E-05   -0.15253E-05  6510   0.467E-02
   1 F= -.45239024E+03 E0= -.45239024E+03  d E =-.263696E-18

K5Mg3Sn2F15, as DFT relaxed it:
P1; a 5.568, b 5.569, c 24.431, α 87.7, β 90.0, γ 90.0
K 0.501 0.030 0.268
K 0.006 0.503 0.425
K 0.006 0.475 0.587
K 0.001 0.447 0.744
K 0.091 0.460 0.006
K 0.003 0.530 0.265
K 0.506 0.003 0.425
K 0.506 0.975 0.587
K 0.503 0.948 0.747
K 0.591 0.021 0.006
Mg 0.506 0.518 0.343
Mg 0.006 0.989 0.506
Mg 0.005 0.959 0.669
Mg 0.006 0.017 0.343
Mg 0.506 0.489 0.506
Mg 0.506 0.461 0.669
Sn 0.058 0.016 0.895
Sn 0.022 0.042 0.156
Sn 0.522 0.437 0.856
Sn 0.558 0.464 0.117
F 0.348 0.239 0.927
F 0.508 0.540 0.264
F 0.756 0.739 0.506
F 0.007 0.976 0.587
F 0.007 0.937 0.748
F 0.631 0.101 0.840
F 0.849 0.242 0.085
F 0.757 0.266 0.343
F 0.756 0.239 0.506
F 0.754 0.211 0.668
F 0.169 0.325 0.836
F 0.669 0.154 0.176
F 0.757 0.769 0.345
F 0.507 0.502 0.425
F 0.257 0.212 0.669
F 0.058 0.922 0.982
F 0.011 0.026 0.259
F 0.006 0.005 0.425
F 0.256 0.239 0.506
F 0.511 0.452 0.754
F 0.133 0.378 0.172
F 0.558 0.559 0.031
F 0.253 0.768 0.345
F 0.256 0.739 0.506
F 0.257 0.708 0.667
F 0.846 0.287 0.924
F 0.346 0.193 0.088
F 0.254 0.267 0.344
F 0.506 0.473 0.587
F 0.753 0.710 0.667
K has 8 to 12 F at 2.50–3.08 Å; Mg has 6 F at 1.93–2.07 Å; Sn has 3 or 4 F at 2.02–2.28 Å.

The relaxation of K5Mg3Sn2F15 on the coarser k-mesh, printed by the script:
step   energy/eV  volume/Å³  force/(eV/Å)  pressure/GPa  cycles
   1  -449.39284    764.278        0.4146         0.083      14
   2  -449.38501    749.089        0.4351         0.939      14
   3  -449.43034    757.382        0.0863         0.023      13
   4  -449.43278     755.97        0.0505         0.045      14
   5  -449.43591    756.903        0.0117          0.03      12

VASP's OSZICAR for K5Mg3Sn2F15, on the final 4×4×1 k-mesh:
       N       E                     dE             d eps       ncg     rms          rms(c)
DAV:   1    -0.449357257322E+03   -0.44936E+03   -0.79713E+00  8550   0.239E+01    0.200E+00
DAV:   2    -0.449435087758E+03   -0.77830E-01   -0.13100E+00  8835   0.742E+00    0.158E+00
DAV:   3    -0.449445928168E+03   -0.10840E-01   -0.18846E-01  9600   0.234E+00    0.125E+00
DAV:   4    -0.449440918419E+03    0.50097E-02   -0.47691E-02  9345   0.279E+00    0.379E-01
DAV:   5    -0.449439774567E+03    0.11439E-02   -0.23581E-02  9600   0.952E-01    0.295E-01
DAV:   6    -0.449438102811E+03    0.16718E-02   -0.99336E-03  9330   0.844E-01    0.145E-01
DAV:   7    -0.449437638451E+03    0.46436E-03   -0.11564E-03  8880   0.378E-01    0.830E-02
DAV:   8    -0.449436905806E+03    0.73264E-03   -0.96421E-04  9315   0.510E-01    0.345E-02
DAV:   9    -0.449436734488E+03    0.17132E-03   -0.96335E-04  8865   0.241E-01    0.342E-02
DAV:  10    -0.449436750301E+03   -0.15813E-04   -0.25628E-04  8355   0.873E-02    0.222E-02
DAV:  11    -0.449436687671E+03    0.62631E-04   -0.25684E-05  4560   0.992E-02    0.143E-02
DAV:  12    -0.449436684801E+03    0.28697E-05   -0.72735E-05  5745   0.708E-02
   1 F= -.44943668E+03 E0= -.44943668E+03  d E =-.191170E-15

K5Zn3Sn2F15, as DFT relaxed it:
P1; a 5.688, b 5.701, c 24.295, α 91.9, β 95.0, γ 90.1
K 0.961 0.959 0.816
K 0.900 0.938 0.655
K 0.595 0.607 0.399
K 0.089 0.007 0.140
K 0.024 0.982 0.981
K 0.461 0.459 0.816
K 0.407 0.433 0.657
K 0.106 0.090 0.400
K 0.588 0.502 0.142
K 0.524 0.482 0.981
Zn 0.056 0.493 0.066
Zn 0.992 0.471 0.898
Zn 0.930 0.447 0.731
Zn 0.556 0.994 0.066
Zn 0.492 0.970 0.898
Zn 0.429 0.947 0.731
Sn 0.144 0.628 0.524
Sn 0.087 0.610 0.287
Sn 0.646 0.116 0.504
Sn 0.615 0.014 0.254
F 0.023 0.486 0.982
F 0.962 0.459 0.815
F 0.896 0.436 0.648
F 0.310 0.876 0.319
F 0.084 0.493 0.146
F 0.309 0.745 0.064
F 0.242 0.720 0.898
F 0.180 0.698 0.732
F 0.910 0.381 0.481
F 0.814 0.826 0.323
F 0.804 0.746 0.065
F 0.742 0.720 0.898
F 0.680 0.698 0.733
F 0.901 0.835 0.475
F 0.954 0.910 0.232
F 0.525 0.978 0.981
F 0.459 0.960 0.815
F 0.400 0.938 0.648
F 0.607 0.118 0.421
F 0.579 0.017 0.153
F 0.804 0.240 0.063
F 0.742 0.221 0.898
F 0.681 0.197 0.733
F 0.361 0.843 0.479
F 0.505 0.682 0.235
F 0.308 0.242 0.062
F 0.242 0.221 0.899
F 0.180 0.198 0.732
F 0.371 0.386 0.485
F 0.125 0.526 0.373
K has 8 to 12 F at 2.51–3.17 Å; Zn has 6 F at 1.95–2.11 Å; Sn has 3 to 5 F at 2.02–2.30 Å.

The relaxation of K5Zn3Sn2F15 on the coarser k-mesh, printed by the script:
step   energy/eV  volume/Å³  force/(eV/Å)  pressure/GPa  cycles
   1  -453.22888    793.648        0.4741         0.314      13
   2  -453.22539    780.197        0.4348         0.841      17
   3  -453.26711    786.798        0.0622          0.08      13
   4  -453.26967    786.623        0.0374         0.097      13
   5  -453.26964    789.005        0.0417         -0.17      21
   6  -453.27203    786.882        0.0301        -0.048      16
   7  -453.27151    781.375         0.058         0.097      17
   8  -453.27421    784.355        0.0287         0.028      14

VASP's OSZICAR for K5Zn3Sn2F15, on the final 4×4×1 k-mesh:
       N       E                     dE             d eps       ncg     rms          rms(c)
DAV:   1    -0.453361159438E+03   -0.45336E+03   -0.89125E+00 10305   0.303E+01    0.316E+00
DAV:   2    -0.453270324875E+03    0.90835E-01   -0.20170E+00 10500   0.188E+01    0.189E+00
DAV:   3    -0.453278166925E+03   -0.78421E-02   -0.24434E-01 10770   0.432E+00    0.137E+00
DAV:   4    -0.453278543701E+03   -0.37678E-03   -0.45734E-02 10620   0.343E+00    0.453E-01
DAV:   5    -0.453275558989E+03    0.29847E-02   -0.18487E-02 10800   0.200E+00    0.190E-01
DAV:   6    -0.453276335616E+03   -0.77663E-03   -0.88393E-03 10800   0.767E-01    0.140E-01
DAV:   7    -0.453275550901E+03    0.78472E-03   -0.12209E-03 10680   0.709E-01    0.470E-02
DAV:   8    -0.453275131186E+03    0.41971E-03   -0.55397E-04  9285   0.353E-01    0.272E-02
DAV:   9    -0.453275110951E+03    0.20235E-04   -0.38202E-04  9450   0.229E-01    0.156E-02
DAV:  10    -0.453275103169E+03    0.77820E-05   -0.18831E-04  8085   0.113E-01    0.140E-02
DAV:  11    -0.453275108147E+03   -0.49782E-05   -0.12757E-05  4590   0.839E-02
   1 F= -.45327511E+03 E0= -.45327511E+03  d E =-.710009E-26

K6Mg3ZnSn2F18, as DFT relaxed it:
P1; a 5.562, b 11.175, c 15.468, α 110.6, β 90.2, γ 90.1
K 0.998 0.637 0.774
K 0.011 0.357 0.225
K 0.017 0.486 0.492
K 0.513 0.604 0.220
K 0.517 0.738 0.494
K 0.019 0.012 0.030
K 0.998 0.138 0.773
K 0.011 0.857 0.224
K 0.018 0.987 0.491
K 0.513 0.105 0.221
K 0.518 0.236 0.491
K 0.016 0.513 0.034
Mg 0.516 0.422 0.353
Mg 0.517 0.550 0.629
Mg 0.015 0.669 0.352
Mg 0.515 0.916 0.353
Mg 0.519 0.058 0.630
Mg 0.017 0.304 0.627
Zn 0.011 0.803 0.628
Zn 0.015 0.168 0.350
Sn 0.472 0.764 0.995
Sn 0.432 0.420 0.805
Sn 0.471 0.263 0.995
Sn 0.430 0.920 0.798
F 0.148 0.280 0.059
F 0.268 0.298 0.356
F 0.280 0.418 0.623
F 0.500 0.590 0.766
F 0.520 0.352 0.217
F 0.517 0.492 0.492
F 0.267 0.816 0.901
F 0.265 0.546 0.353
F 0.258 0.673 0.636
F 0.518 0.465 0.046
F 0.766 0.547 0.354
F 0.756 0.683 0.636
F 0.070 0.385 0.763
F 0.012 0.604 0.214
F 0.019 0.733 0.490
F 0.252 0.569 0.907
F 0.762 0.299 0.357
F 0.783 0.433 0.627
F 0.148 0.783 0.059
F 0.264 0.795 0.356
F 0.290 0.923 0.632
F 0.508 0.099 0.767
F 0.520 0.848 0.216
F 0.514 0.989 0.492
F 0.256 0.317 0.903
F 0.269 0.042 0.353
F 0.256 0.175 0.633
F 0.522 0.964 0.047
F 0.761 0.042 0.354
F 0.763 0.187 0.635
F 0.058 0.889 0.769
F 0.012 0.102 0.210
F 0.015 0.232 0.492
F 0.263 0.070 0.905
F 0.766 0.795 0.358
F 0.782 0.938 0.627
K has 7 to 12 F at 2.52–3.15 Å; Mg has 6 F at 1.95–2.02 Å; Zn has 6 F at 1.99–2.07 Å; Sn has 3 or 4 F at 2.03–2.45 Å.

The relaxation of K6Mg3ZnSn2F18 on the coarser k-mesh, printed by the script:
step   energy/eV  volume/Å³  force/(eV/Å)  pressure/GPa  cycles
   1  -527.56932    911.592        0.4258         0.072      13
   2  -527.57864    897.324        0.4213         0.668      15
   3  -527.61956    900.598        0.0674         0.026      13
   4  -527.62069    900.516        0.0791        -0.081      15
   5  -527.62422    900.003        0.0244        -0.002      13

VASP's OSZICAR for K6Mg3ZnSn2F18, on the final 4×3×2 k-mesh:
       N       E                     dE             d eps       ncg     rms          rms(c)
DAV:   1    -0.527599272939E+03   -0.52760E+03   -0.91693E+00 15090   0.249E+01    0.271E+00
DAV:   2    -0.527647476606E+03   -0.48204E-01   -0.23027E+00 16290   0.117E+01    0.177E+00
DAV:   3    -0.527637845194E+03    0.96314E-02   -0.18938E-01 16800   0.370E+00    0.132E+00
DAV:   4    -0.527630997639E+03    0.68476E-02   -0.32063E-02 16800   0.215E+00    0.475E-01
DAV:   5    -0.527624837531E+03    0.61601E-02   -0.19557E-02 16800   0.183E+00    0.248E-01
DAV:   6    -0.527624962417E+03   -0.12489E-03   -0.13109E-02 16530   0.681E-01    0.144E-01
DAV:   7    -0.527623436407E+03    0.15260E-02   -0.17500E-03 16680   0.535E-01    0.608E-02
DAV:   8    -0.527622548159E+03    0.88825E-03   -0.85144E-04 14610   0.485E-01    0.508E-02
DAV:   9    -0.527622451068E+03    0.97090E-04   -0.12025E-03 15075   0.312E-01    0.296E-02
DAV:  10    -0.527622421889E+03    0.29179E-04   -0.53346E-04 14355   0.195E-01    0.201E-02
DAV:  11    -0.527622437424E+03   -0.15535E-04   -0.20964E-05  7500   0.814E-02
   1 F= -.52762244E+03 E0= -.52762244E+03  d E =-.301575E-19

K5Mg2ZnSn2F15, as DFT relaxed it:
Pm; a 5.666, b 4.147, c 30.097, α 90.0, β 93.3, γ 90.0
K 1b 0.074 0.500 0.684
K 1b 0.561 0.500 0.778
K 1b 0.090 0.500 0.869
K 1b 0.618 0.500 0.960
K 1a 0.991 0.000 0.555
K 1a 0.891 0.000 0.189
K 1a 0.455 0.000 0.279
K 1a 0.981 0.000 0.370
K 1a 0.509 0.000 0.462
K 1b 0.094 0.500 0.052
Mg 1a 0.591 0.000 0.870
Mg 1a 0.119 0.000 0.961
Mg 1b 0.482 0.500 0.371
Mg 1b 0.009 0.500 0.463
Zn 1a 0.060 0.000 0.777
Zn 1b 0.955 0.500 0.278
Sn 1a 0.557 0.000 0.669
Sn 1b 0.509 0.500 0.569
Sn 1b 0.386 0.500 0.168
Sn 1a 0.617 0.000 0.069
F 1b 0.178 0.500 0.596
F 1a 0.359 0.000 0.917
F 1b 0.771 0.500 0.508
F 1a 0.300 0.000 0.731
F 1a 0.818 0.000 0.823
F 1b 0.272 0.500 0.510
F 1a 0.326 0.000 0.825
F 1a 0.860 0.000 0.914
F 1b 0.603 0.500 0.691
F 1a 0.790 0.000 0.729
F 1a 0.460 0.000 0.547
F 1b 0.591 0.500 0.870
F 1b 0.119 0.500 0.961
F 1a 0.890 0.000 0.643
F 1b 0.059 0.500 0.777
F 1a 0.280 0.000 0.093
F 1b 0.247 0.500 0.417
F 1a 0.880 0.000 0.006
F 1b 0.195 0.500 0.229
F 1b 0.717 0.500 0.326
F 1a 0.383 0.000 0.009
F 1b 0.224 0.500 0.325
F 1b 0.747 0.500 0.417
F 1b 0.034 0.500 0.144
F 1b 0.690 0.500 0.232
F 1b 0.567 0.500 0.047
F 1a 0.481 0.000 0.371
F 1a 0.010 0.000 0.463
F 1a 0.364 0.000 0.192
F 1a 0.959 0.000 0.279
K has 9 to 12 F at 2.60–3.01 Å; Mg has 6 F at 1.96–2.07 Å; Zn has 6 F at 1.98–2.07 Å; Sn has 4 or 5 F at 2.08–2.47 Å.

The relaxation of K5Mg2ZnSn2F15 on the coarser k-mesh, printed by the script:
step   energy/eV  volume/Å³  force/(eV/Å)  pressure/GPa  cycles
   1   -450.9492    711.053        0.4358         0.153      13
   2  -450.93764    696.926        0.4459         1.179      14
   3  -450.98731    705.639        0.0643        -0.002      13
   4  -450.98894    705.943        0.0205         0.006      19

VASP's OSZICAR for K5Mg2ZnSn2F15, on the final 6×4×1 k-mesh:
       N       E                     dE             d eps       ncg     rms          rms(c)
DAV:   1    -0.451025454660E+03   -0.45103E+03   -0.77003E+00 11640   0.315E+01    0.203E+00
DAV:   2    -0.451120754300E+03   -0.95300E-01   -0.26681E+00 12180   0.128E+01    0.195E+00
DAV:   3    -0.451096563975E+03    0.24190E-01   -0.19175E-01 12240   0.315E+00    0.162E+00
DAV:   4    -0.451035506221E+03    0.61058E-01   -0.49064E-02 12240   0.396E+00    0.612E-01
DAV:   5    -0.451008651099E+03    0.26855E-01   -0.84620E-02 12195   0.349E+00    0.361E-01
DAV:   6    -0.451010464732E+03   -0.18136E-02   -0.53440E-02 12150   0.131E+00    0.289E-01
DAV:   7    -0.451008176404E+03    0.22883E-02   -0.55785E-03 12195   0.600E-01    0.134E-01
DAV:   8    -0.451005647008E+03    0.25294E-02   -0.11823E-03 12240   0.637E-01    0.826E-02
DAV:   9    -0.451002915547E+03    0.27315E-02   -0.32314E-03 11730   0.115E+00    0.980E-02
DAV:  10    -0.451003274976E+03   -0.35943E-03   -0.48023E-03 12030   0.300E-01    0.486E-02
DAV:  11    -0.451003313288E+03   -0.38313E-04   -0.34494E-04 10680   0.112E-01    0.407E-02
DAV:  12    -0.451003323756E+03   -0.10468E-04   -0.19286E-05  5835   0.747E-02
   1 F= -.45100332E+03 E0= -.45100332E+03  d E =-.120130E-15

K2ZnSnF6, as DFT relaxed it:
C2/m; a 24.886, b 4.228, c 5.730, α 90.0, β 102.2, γ 90.0
K 4i 0.172 0.000 0.448
K 4i 0.445 0.500 0.201
Zn 4i 0.442 0.000 0.698
Sn 4i 0.189 0.500 0.954
F 4i 0.279 0.000 0.678
F 4i 0.385 0.000 0.399
F 4i 0.337 0.500 0.033
F 4i 0.385 0.000 0.909
F 2b 0.000 0.500 0.000
F 2d 0.000 0.500 0.500
F 4i 0.442 0.500 0.701
K has 10 or 12 F at 2.62–3.07 Å; Zn has 6 F at 1.98–2.11 Å; Sn has 5 F at 2.09–2.44 Å.

The relaxation of K2ZnSnF6 on the coarser k-mesh, printed by the script:
step   energy/eV  volume/Å³  force/(eV/Å)  pressure/GPa  cycles
   1  -187.58223     297.02        0.4158         0.302      14
   2  -187.57971    291.118        0.4169         1.211      14
   3  -187.60214    294.488        0.0578        -0.002      14
   4  -187.60331    294.644        0.0078         0.015      23

VASP's OSZICAR for K2ZnSnF6, on the final 6×4×2 k-mesh:
       N       E                     dE             d eps       ncg     rms          rms(c)
DAV:   1    -0.187634582666E+03   -0.18763E+03   -0.47332E+00 10840   0.270E+01    0.189E+00
DAV:   2    -0.187609209279E+03    0.25373E-01   -0.59870E-01 10704   0.194E+01    0.103E+00
DAV:   3    -0.187610393100E+03   -0.11838E-02   -0.12975E-01 11192   0.457E+00    0.652E-01
DAV:   4    -0.187605347079E+03    0.50460E-02   -0.23144E-02 11152   0.371E+00    0.241E-01
DAV:   5    -0.187602819584E+03    0.25275E-02   -0.13194E-02 11200   0.158E+00    0.118E-01
DAV:   6    -0.187602825466E+03   -0.58819E-05   -0.36957E-03 10904   0.585E-01    0.735E-02
DAV:   7    -0.187602301256E+03    0.52421E-03   -0.57515E-04 11144   0.750E-01    0.298E-02
DAV:   8    -0.187602005107E+03    0.29615E-03   -0.56601E-04 10200   0.556E-01    0.256E-02
DAV:   9    -0.187602125681E+03   -0.12057E-03   -0.51325E-04 10584   0.207E-01    0.138E-02
DAV:  10    -0.187602126683E+03   -0.10020E-05   -0.44065E-05  8024   0.919E-02
   1 F= -.18760213E+03 E0= -.18760213E+03  d E =-.891594E-26

K4MgZnSn2F12, as DFT relaxed it:
Pmn21; a 4.210, b 5.715, c 24.346, α 90.0, β 90.0, γ 90.0
K 2a 0.000 0.266 0.817
K 2a 0.000 0.723 0.933
K 2a 0.500 0.775 0.543
K 2a 0.500 0.227 0.661
Mg 2a 0.000 0.275 0.546
Zn 2a 0.500 0.222 0.932
Sn 2a 0.000 0.739 0.676
Sn 2a 0.500 0.755 0.799
F 2a 0.500 0.474 0.991
F 2a 0.500 0.472 0.875
F 2a 0.000 0.221 0.931
F 2a 0.000 0.525 0.603
F 2a 0.500 0.966 0.988
F 2a 0.500 0.275 0.546
F 2a 0.000 0.402 0.710
F 2a 0.000 0.024 0.601
F 2a 0.500 0.698 0.650
F 2a 0.500 0.962 0.873
F 2a 0.500 0.094 0.767
F 2a 0.000 0.795 0.825
K has 10 or 12 F at 2.62–3.05 Å; Mg has 6 F at 1.95–2.11 Å; Zn has 6 F at 1.98–2.11 Å; Sn has 5 F at 2.09–2.46 Å.

The relaxation of K4MgZnSn2F12 on the coarser k-mesh, printed by the script:
step   energy/eV  volume/Å³  force/(eV/Å)  pressure/GPa  cycles
   1  -373.59715    588.122        0.4293         0.282      11
   2   -373.5882    576.437        0.4289         1.009      15
   3  -373.63177     583.23         0.055        -0.001      15
   4  -373.63306    585.863        0.0256          -0.2      16

VASP's OSZICAR for K4MgZnSn2F12, on the final 6×4×1 k-mesh:
       N       E                     dE             d eps       ncg     rms          rms(c)
DAV:   1    -0.374482968405E+03   -0.37448E+03   -0.10837E+01  9480   0.511E+01    0.621E+00
DAV:   2    -0.373667037017E+03    0.81593E+00   -0.31699E+00  9984   0.294E+01    0.175E+00
DAV:   3    -0.373682414624E+03   -0.15378E-01   -0.86932E-01  9984   0.639E+00    0.149E+00
DAV:   4    -0.373683179918E+03   -0.76529E-03   -0.12196E-01  9936   0.484E+00    0.791E-01
DAV:   5    -0.373680959715E+03    0.22202E-02   -0.23445E-02  9936   0.226E+00    0.148E-01
DAV:   6    -0.373681538286E+03   -0.57857E-03   -0.53035E-03  9952   0.615E-01    0.149E-01
DAV:   7    -0.373681592359E+03   -0.54073E-04   -0.54269E-04  8688   0.237E-01    0.169E-01
DAV:   8    -0.373681672398E+03   -0.80040E-04   -0.82159E-05  6360   0.129E-01    0.184E-01
DAV:   9    -0.373681994745E+03   -0.32235E-03   -0.41740E-04  7904   0.249E-01    0.256E-01
DAV:  10    -0.373682095042E+03   -0.10030E-03   -0.16234E-04  6576   0.185E-01    0.272E-01
DAV:  11    -0.373681876577E+03    0.21846E-03   -0.21694E-05  4368   0.136E-01    0.261E-01
DAV:  12    -0.373681833508E+03    0.43069E-04   -0.40675E-05  4872   0.625E-02    0.254E-01
DAV:  13    -0.373681803059E+03    0.30449E-04   -0.10438E-05  3936   0.555E-02    0.249E-01
DAV:  14    -0.373681709954E+03    0.93105E-04   -0.28945E-05  4712   0.595E-02    0.227E-01
DAV:  15    -0.373681666465E+03    0.43489E-04   -0.30004E-05  4512   0.496E-02    0.215E-01
DAV:  16    -0.373681644342E+03    0.22123E-04   -0.10704E-05  3960   0.447E-02    0.210E-01
DAV:  17    -0.373681597018E+03    0.47325E-04   -0.18755E-05  4304   0.531E-02    0.199E-01
DAV:  18    -0.373681524559E+03    0.72459E-04   -0.44917E-05  5000   0.554E-02    0.178E-01
DAV:  19    -0.373681492183E+03    0.32376E-04   -0.25129E-05  4232   0.413E-02    0.168E-01
DAV:  20    -0.373681436575E+03    0.55608E-04   -0.20535E-05  4128   0.555E-02    0.153E-01
DAV:  21    -0.373681323699E+03    0.11288E-03   -0.79363E-05  5392   0.822E-02    0.121E-01
DAV:  22    -0.373681313747E+03    0.99527E-05   -0.44281E-05  4664   0.458E-02
   1 F= -.37368131E+03 E0= -.37368131E+03  d E =-.332333E-17
